# The exfoliation calculation for SiSe2: Se4Si3Cl4

Its self-consistent runs, the preliminary ones and those for corrections included. Energies and band edges depend on the cutoff and k-points, and different programs and functionals share no zero
| Program | Functional | Cutoff (eV) | Cell | Å³/atom | k-points | Energy (eV) | Pressure (GPa) | Largest force (eV/Å) |
| --- | --- | --- | --- | --- | --- | --- | --- | --- |
| VASP | r2scan+rvv10 | 600 | Si4Se8 | 26.669 | 22 | −154.15859 | 0.026 | 0.0092 |
| VASP | r2scan+rvv10 | 600 | Si4Se8 | 72.898 | 6 | −153.43293 | −0.039 | 0.0761 |
| VASP | r2scan+rvv10 | 600 | Si4Se8 | 72.898 | 6 | −153.43736 | −0.001 | 0.0112 |
| VASP | r2scan+rvv10 | 600 | Si4Se8 | 73.481 | 6 | −153.43762 | −0.061 | 0.0064 |
| VASP | r2scan+rvv10 | 600 | Si4Se8 | 72.314 | 6 | −153.44040 | 0.037 | 0.0078 |
| VASP | r2scan+rvv10 | 600 | Si4Se8 | 72.335 | 6 | −153.44419 | 0.003 | 0.0095 |
| VASP | r2scan+rvv10 | 600 | Si4Se8 | 72.039 | 6 | −153.44600 | 0.005 | 0.0073 |
| VASP | r2scan+rvv10 | 600 | Si4Se8 | 71.570 | 6 | −153.44642 | 0.007 | 0.0141 |
| VASP | r2scan+rvv10 | 600 | Si4Se8 | 71.758 | 6 | −153.44669 | 0.012 | 0.0033 |
| VASP | r2scan+rvv10 | 600 | Si4Se8 | 72.796 | 6 | −153.44167 | −0.008 | 0.0067 |
| VASP | r2scan+rvv10 | 600 | Si4Se8 | 71.939 | 6 | −153.44646 | 0.010 | 0.0028 |
| VASP | r2scan+rvv10 | 600 | Si4Se8 | 26.669 | 22 | −154.15569 | 0.028 | 0.0121 |
| VASP | r2scan+rvv10 | 600 | Si4Se8 | 26.669 | 31 | −154.15466 | 0.033 | 0.0196 |
